# Searches of neighbouring compositions: KGdAl8O14

DFT here is VASP in r²SCAN+rVV10. “The potential” is a learned interatomic potential.

Gd4Al2O9, as DFT relaxed it:
P-1; a 5.946, b 7.489, c 9.442, α 90.3, β 94.6, γ 90.1
Gd 2i 0.245 0.128 0.493
Gd 2i 0.895 0.119 0.148
Gd 2i 0.248 0.622 0.534
Gd 2i 0.872 0.624 0.144
Al 2i 0.379 0.902 0.209
Al 2i 0.375 0.343 0.213
O 2i 0.356 0.121 0.858
O 2i 0.598 0.160 0.609
O 2i 0.131 0.843 0.100
O 2i 0.709 0.878 0.763
O 2i 0.889 0.109 0.384
O 2i 0.337 0.634 0.815
O 2i 0.629 0.594 0.608
O 2i 0.854 0.587 0.898
O 2i 0.918 0.638 0.387
Gd has 6 or 7 O at 2.24–2.67 Å; Al has 4 O at 1.74–1.78 Å.

The relaxation of Gd4Al2O9 on the coarser k-mesh, printed by the script:
step   energy/eV  volume/Å³  force/(eV/Å)  pressure/GPa  cycles
   1  -562.07105    418.118        0.0653         0.477      30
   2  -562.07698    419.107        0.0079         0.153      16

VASP's OSZICAR for Gd4Al2O9, on the final 4×3×3 k-mesh:
       N       E                     dE             d eps       ncg     rms          rms(c)
DAV:   1     0.450115854240E+04    0.45012E+04   -0.11236E+05 17544   0.228E+03
DAV:   2     0.110246298536E+04   -0.33987E+04   -0.28756E+04 16304   0.715E+02
DAV:   3    -0.311454359908E+03   -0.14139E+04   -0.11591E+04 21376   0.360E+02
DAV:   4    -0.625830024282E+03   -0.31438E+03   -0.30029E+03 22704   0.183E+02
DAV:   5    -0.645020871349E+03   -0.19191E+02   -0.18753E+02 25712   0.593E+01
DAV:   6    -0.645918969482E+03   -0.89810E+00   -0.88994E+00 27752   0.134E+01    0.177E+02
DAV:   7    -0.560521459425E+03    0.85398E+02   -0.94375E+01 25088   0.491E+01    0.116E+02
DAV:   8    -0.560907012649E+03   -0.38555E+00   -0.32106E+01 26792   0.314E+01    0.168E+02
DAV:   9    -0.561420063410E+03   -0.51305E+00   -0.50852E+00 25672   0.137E+01    0.231E+02
DAV:  10    -0.561623476705E+03   -0.20341E+00   -0.16296E+01 24016   0.360E+01    0.143E+02
DAV:  11    -0.562152405028E+03   -0.52893E+00   -0.45784E+00 24160   0.116E+01    0.124E+02
DAV:  12    -0.562188699532E+03   -0.36295E-01   -0.45466E-01 26752   0.275E+00    0.109E+02
DAV:  13    -0.562199167828E+03   -0.10468E-01   -0.93682E-02 29184   0.111E+00    0.109E+02
DAV:  14    -0.562205002721E+03   -0.58349E-02   -0.13076E-02 30752   0.549E-01    0.107E+02
DAV:  15    -0.562206171712E+03   -0.11690E-02   -0.74004E-03 23840   0.986E-01    0.103E+02
DAV:  16    -0.562129995898E+03    0.76176E-01   -0.76008E-02 23936   0.488E+00    0.824E+01
DAV:  17    -0.562077528275E+03    0.52468E-01   -0.14983E-01 24360   0.432E+00    0.524E+01
DAV:  18    -0.562080602563E+03   -0.30743E-02   -0.13372E-01 24728   0.183E+00    0.322E+01
DAV:  19    -0.562085391712E+03   -0.47891E-02   -0.13120E-02 23896   0.736E-01    0.221E+01
DAV:  20    -0.562084414977E+03    0.97674E-03   -0.64090E-03 25704   0.787E-01    0.137E+01
DAV:  21    -0.562085255329E+03   -0.84035E-03   -0.11416E-02 25424   0.759E-01    0.188E+00
DAV:  22    -0.562085395466E+03   -0.14014E-03   -0.29495E-03 25808   0.325E-01    0.220E+00
DAV:  23    -0.562085330559E+03    0.64907E-04   -0.57595E-04 27400   0.148E-01    0.131E+00
DAV:  24    -0.562085269068E+03    0.61491E-04   -0.65598E-04 22928   0.340E-01    0.187E-01
DAV:  25    -0.562085301165E+03   -0.32097E-04   -0.20042E-04 23856   0.869E-02    0.518E-01
DAV:  26    -0.562085298541E+03    0.26244E-05   -0.59986E-05 17728   0.600E-02
   1 F= -.56208530E+03 E0= -.56208530E+03  d E =-.396967E-48  mag=    56.0000

GdAl7O12, as DFT relaxed it:
C2/m; a 5.078, b 8.783, c 9.752, α 90.0, β 99.5, γ 90.0
Gd 2b 0.500 0.000 0.000
Al 4h 0.500 0.157 0.500
Al 8j 0.436 0.332 0.790
Al 2c 0.000 0.000 0.500
O 8j 0.372 0.672 0.604
O 4i 0.093 0.000 0.852
O 8j 0.637 0.820 0.854
O 4i 0.350 0.000 0.589
Gd has 6 O at 2.31–2.32 Å; Al has 4 or 6 O at 1.73–2.00 Å.

The relaxation of GdAl7O12 on the coarser k-mesh, printed by the script:
step   energy/eV  volume/Å³  force/(eV/Å)  pressure/GPa  cycles
   1  -223.88193    213.974        0.1051         0.751      25
   2  -223.88545    214.493        0.0041         0.081      13

VASP's OSZICAR for GdAl7O12, on the final 5×5×3 k-mesh:
       N       E                     dE             d eps       ncg     rms          rms(c)
DAV:   1     0.164994744451E+04    0.16499E+04   -0.54263E+04  7926   0.183E+03
DAV:   2     0.647333551635E+02   -0.15852E+04   -0.13971E+04 10680   0.809E+02
DAV:   3    -0.249193517916E+03   -0.31393E+03   -0.29832E+03 11356   0.310E+02
DAV:   4    -0.270932065653E+03   -0.21739E+02   -0.21397E+02 11792   0.902E+01
DAV:   5    -0.271672306882E+03   -0.74024E+00   -0.73671E+00 12720   0.200E+01
DAV:   6    -0.271715424410E+03   -0.43118E-01   -0.43063E-01 14856   0.327E+00    0.635E+01
DAV:   7    -0.227431289241E+03    0.44284E+02   -0.18391E+01 11560   0.241E+01    0.425E+01
DAV:   8    -0.224187499711E+03    0.32438E+01   -0.10720E+01 13656   0.223E+01    0.481E+01
DAV:   9    -0.224355305520E+03   -0.16781E+00   -0.69565E-01 12872   0.518E+00    0.660E+01
DAV:  10    -0.223607905160E+03    0.74740E+00   -0.40601E+00 13264   0.257E+01    0.803E+01
DAV:  11    -0.223804181258E+03   -0.19628E+00   -0.51741E-01 10600   0.363E+00    0.108E+02
DAV:  12    -0.223837827004E+03   -0.33646E-01   -0.13067E-01 13496   0.425E+00    0.137E+02
DAV:  13    -0.223849259422E+03   -0.11432E-01   -0.11461E-01 13494   0.356E+00    0.169E+02
DAV:  14    -0.223863119449E+03   -0.13860E-01   -0.56492E-02 13480   0.538E+00    0.229E+02
DAV:  15    -0.223851614522E+03    0.11505E-01   -0.22111E-02 12774   0.265E+00    0.202E+02
DAV:  16    -0.223860348420E+03   -0.87339E-02   -0.16472E-01 12856   0.865E+00    0.120E+02
DAV:  17    -0.223876358900E+03   -0.16010E-01   -0.11992E-01 14240   0.585E+00    0.639E+01
DAV:  18    -0.223881306645E+03   -0.49477E-02   -0.28281E-02 13184   0.152E+00    0.323E+01
DAV:  19    -0.223882964823E+03   -0.16582E-02   -0.54471E-03 12392   0.202E+00    0.460E-01
DAV:  20    -0.223884267138E+03   -0.13023E-02   -0.37693E-03 14296   0.559E-01    0.168E+00
DAV:  21    -0.223885001696E+03   -0.73456E-03   -0.51619E-04 12680   0.241E-01    0.176E+00
DAV:  22    -0.223885427375E+03   -0.42568E-03   -0.39489E-04 10848   0.118E-01    0.596E-01
DAV:  23    -0.223885504152E+03   -0.76777E-04   -0.95827E-05 14504   0.936E-02    0.307E-01
DAV:  24    -0.223885507056E+03   -0.29042E-05   -0.23968E-05  9736   0.691E-02
   1 F= -.22388551E+03 E0= -.22388551E+03  d E =-.350802E-48  mag=     7.0000

K2GdAl5O10, as DFT relaxed it:
P21; a 5.408, b 8.884, c 10.738, α 90.0, β 98.6, γ 90.0
K 2a 0.235 0.680 0.294
K 2a 0.697 0.437 0.287
Gd 2a 0.705 0.028 0.198
Al 2a 0.792 0.832 0.494
Al 2a 0.684 0.738 0.026
Al 2a 0.285 0.004 0.433
Al 2a 0.177 0.888 0.995
Al 2a 0.171 0.240 0.230
O 2a 0.107 0.854 0.476
O 2a 0.448 0.829 0.097
O 2a 0.585 0.953 0.390
O 2a 0.412 0.219 0.140
O 2a 0.228 0.059 0.923
O 2a 0.893 0.254 0.126
O 2a 0.912 0.878 0.073
O 2a 0.315 0.149 0.544
O 2a 0.105 0.066 0.293
O 2a 0.234 0.376 0.346
K has 5 or 7 O at 2.59–3.15 Å; Gd has 6 O at 2.27–2.43 Å; Al has 4 O at 1.72–1.81 Å.

The relaxation of K2GdAl5O10 on the coarser k-mesh, printed by the script:
step   energy/eV  volume/Å³  force/(eV/Å)  pressure/GPa  cycles
   1  -408.62134    511.347        0.0987          0.23      29
   2  -408.62858    510.122        0.0106        -0.019      14

VASP's OSZICAR for K2GdAl5O10, on the final 5×3×2 k-mesh:
       N       E                     dE             d eps       ncg     rms          rms(c)
DAV:   1     0.405388949513E+04    0.40539E+04   -0.96054E+04  7584   0.177E+03
DAV:   2     0.525054851356E+03   -0.35288E+04   -0.32983E+04  9792   0.749E+02
DAV:   3    -0.384982390919E+03   -0.91004E+03   -0.85213E+03 11178   0.330E+02
DAV:   4    -0.507375193941E+03   -0.12239E+03   -0.11975E+03 12624   0.153E+02
DAV:   5    -0.513948093781E+03   -0.65729E+01   -0.64689E+01 12784   0.391E+01
DAV:   6    -0.514448514120E+03   -0.50042E+00   -0.49714E+00 13096   0.921E+00    0.857E+01
DAV:   7    -0.416717911070E+03    0.97731E+02   -0.46666E+01 12088   0.308E+01    0.587E+01
DAV:   8    -0.409677234665E+03    0.70407E+01   -0.24794E+01 12904   0.258E+01    0.704E+01
DAV:   9    -0.410764683922E+03   -0.10874E+01   -0.21423E+00 12904   0.717E+00    0.965E+01
DAV:  10    -0.408254832221E+03    0.25099E+01   -0.13762E+01 12856   0.328E+01    0.903E+01
DAV:  11    -0.408732900431E+03   -0.47807E+00   -0.30151E+00 12248   0.699E+00    0.103E+02
DAV:  12    -0.408801452417E+03   -0.68552E-01   -0.45759E-01 12600   0.383E+00    0.975E+01
DAV:  13    -0.408695445891E+03    0.10601E+00   -0.31372E-01 12008   0.466E+00    0.878E+01
DAV:  14    -0.408686442952E+03    0.90029E-02   -0.68436E-02 14544   0.121E+00    0.820E+01
DAV:  15    -0.408687535106E+03   -0.10922E-02   -0.10261E-02 14504   0.437E-01    0.825E+01
DAV:  16    -0.408677597733E+03    0.99374E-02   -0.65334E-03 12824   0.873E-01    0.691E+01
DAV:  17    -0.408651238130E+03    0.26360E-01   -0.23056E-02 12312   0.219E+00    0.455E+01
DAV:  18    -0.408639876705E+03    0.11361E-01   -0.27432E-02 13168   0.148E+00    0.333E+01
DAV:  19    -0.408639617769E+03    0.25894E-03   -0.67994E-03 12032   0.391E-01    0.318E+01
DAV:  20    -0.408634774013E+03    0.48438E-02   -0.68041E-03 12480   0.831E-01    0.261E+01
DAV:  21    -0.408628841050E+03    0.59330E-02   -0.15973E-02 11968   0.176E+00    0.108E+01
DAV:  22    -0.408628964650E+03   -0.12360E-03   -0.10927E-02 13208   0.659E-01    0.409E+00
DAV:  23    -0.408629158571E+03   -0.19392E-03   -0.12819E-03 12824   0.165E-01    0.238E+00
DAV:  24    -0.408629216685E+03   -0.58114E-04   -0.33250E-04 12752   0.192E-01    0.814E-02
DAV:  25    -0.408629229463E+03   -0.12779E-04   -0.16960E-04 10888   0.699E-02    0.272E-01
DAV:  26    -0.408629211766E+03    0.17697E-04   -0.19217E-05  7848   0.571E-02    0.243E-02
DAV:  27    -0.408629206490E+03    0.52762E-05   -0.27958E-05  6896   0.273E-02
   1 F= -.40862921E+03 E0= -.40862921E+03  d E =-.637131E-38  mag=    14.0000

GdAl5O9, as DFT relaxed it:
R3; a 5.006, b 5.006, c 22.562, α 90.0, β 90.0, γ 120.0
Gd 3a 0.000 0.000 0.009
Al 9b 0.991 0.337 0.128
Al 3a 0.333 0.667 0.253
Al 3a 0.000 0.000 0.253
O 3a 0.000 0.000 0.175
O 9b 0.304 0.970 0.282
O 9b 0.675 0.989 0.086
O 3a 0.667 0.333 0.168
O 3a 0.333 0.667 0.174
Gd has 6 O at 2.27–2.37 Å; Al has 4 or 6 O at 1.73–2.01 Å.

The relaxation of GdAl5O9 on the coarser k-mesh, printed by the script:
step   energy/eV  volume/Å³  force/(eV/Å)  pressure/GPa  cycles
   1  -176.47796    162.824         0.126         0.729      27
   2   -176.4808    163.235        0.0029         0.026      14

VASP's OSZICAR for GdAl5O9, on the final 6×6×3 k-mesh:
       N       E                     dE             d eps       ncg     rms          rms(c)
DAV:   1     0.128266035418E+04    0.12827E+04   -0.42051E+04  8864   0.194E+03
DAV:   2     0.558901301414E+02   -0.12268E+04   -0.10850E+04 11752   0.807E+02
DAV:   3    -0.194008089325E+03   -0.24990E+03   -0.23700E+03 12400   0.311E+02
DAV:   4    -0.211288855311E+03   -0.17281E+02   -0.16979E+02 12896   0.930E+01
DAV:   5    -0.212224982760E+03   -0.93613E+00   -0.93257E+00 15440   0.225E+01
DAV:   6    -0.212286128432E+03   -0.61146E-01   -0.61084E-01 15912   0.451E+00    0.621E+01
DAV:   7    -0.178958403653E+03    0.33328E+02   -0.16288E+01 13312   0.275E+01    0.428E+01
DAV:   8    -0.176708248898E+03    0.22502E+01   -0.86443E+00 14776   0.247E+01    0.463E+01
DAV:   9    -0.176751228335E+03   -0.42979E-01   -0.85486E-01 14856   0.786E+00    0.656E+01
DAV:  10    -0.176326630441E+03    0.42460E+00   -0.21538E+00 15248   0.251E+01    0.860E+01
DAV:  11    -0.176420470820E+03   -0.93840E-01   -0.31167E-01 12352   0.309E+00    0.127E+02
DAV:  12    -0.176419329291E+03    0.11415E-02   -0.16405E-02 14736   0.945E-01    0.132E+02
DAV:  13    -0.176428429657E+03   -0.91004E-02   -0.56903E-02 12888   0.549E+00    0.113E+02
DAV:  14    -0.176464387172E+03   -0.35958E-01   -0.54285E-01 12152   0.172E+01    0.268E+01
DAV:  15    -0.176486959698E+03   -0.22573E-01   -0.21600E-01 14064   0.488E+00    0.739E+01
DAV:  16    -0.176492484102E+03   -0.55244E-02   -0.55937E-02 13664   0.303E+00    0.740E+01
DAV:  17    -0.176489475707E+03    0.30084E-02   -0.82947E-03 14304   0.139E+00    0.653E+01
DAV:  18    -0.176481111547E+03    0.83642E-02   -0.21261E-02 13104   0.379E+00    0.379E+01
DAV:  19    -0.176480078014E+03    0.10335E-02   -0.12576E-02 15488   0.236E+00    0.147E+01
DAV:  20    -0.176480555092E+03   -0.47708E-03   -0.31270E-03 15416   0.552E-01    0.486E+00
DAV:  21    -0.176480634543E+03   -0.79451E-04   -0.29372E-04 13984   0.197E-01    0.164E+00
DAV:  22    -0.176480689459E+03   -0.54916E-04   -0.75632E-05 14464   0.876E-02    0.639E-01
DAV:  23    -0.176480773083E+03   -0.83624E-04   -0.24290E-04 12880   0.160E-01    0.148E+00
DAV:  24    -0.176480790067E+03   -0.16984E-04   -0.55135E-05 12736   0.577E-02    0.137E+00
DAV:  25    -0.176480787419E+03    0.26489E-05   -0.36224E-06  7776   0.510E-02
   1 F= -.17648079E+03 E0= -.17648079E+03  d E =-.232683E-14  mag=     7.0000

Gd2O3, as DFT relaxed it:
Ia-3; a 10.770, b 10.770, c 10.770, α 90.0, β 90.0, γ 90.0
Gd 8b 0.250 0.250 0.250
Gd 24d 0.750 0.469 0.500
O 48e 0.379 0.391 0.151
Gd has 6 O at 2.28–2.38 Å.

The relaxation of Gd2O3 on the coarser k-mesh, printed by the script:
step   energy/eV  volume/Å³  force/(eV/Å)  pressure/GPa  cycles
   1  -933.84734    629.542        0.0208        -1.209      24
   2  -933.85999    623.937        0.0034         0.214      17
   3  -933.86668    624.783        0.0006        -0.284      20
   4   -933.8689    624.299        0.0004         0.226      16
   5  -933.86323    627.277        0.0102        -0.744      23
   6  -933.86566    624.984        0.0013        -0.177      15
   7  -933.86717    624.681        0.0006         0.078      18

VASP's OSZICAR for Gd2O3, on the final 3×3×3 k-mesh:
       N       E                     dE             d eps       ncg     rms          rms(c)
DAV:   1     0.740005994705E+04    0.74001E+04   -0.17298E+05  5872   0.244E+03
DAV:   2     0.206840136583E+04   -0.53317E+04   -0.44274E+04  5696   0.663E+02
DAV:   3    -0.383305598662E+03   -0.24517E+04   -0.19374E+04  7128   0.367E+02
DAV:   4    -0.100817729740E+04   -0.62487E+03   -0.59112E+03  7968   0.199E+02
DAV:   5    -0.105240297463E+04   -0.44226E+02   -0.43025E+02  8952   0.652E+01
DAV:   6    -0.105478389296E+04   -0.23809E+01   -0.23505E+01  9544   0.166E+01    0.259E+02
DAV:   7    -0.923558327095E+03    0.13123E+03   -0.18637E+02  8688   0.576E+01    0.171E+02
DAV:   8    -0.930588885552E+03   -0.70306E+01   -0.54801E+01  9368   0.312E+01    0.270E+02
DAV:   9    -0.929418503466E+03    0.11704E+01   -0.73013E+00  9320   0.103E+01    0.347E+02
DAV:  10    -0.933517523518E+03   -0.40990E+01   -0.23493E+01  8240   0.299E+01    0.184E+02
DAV:  11    -0.933928913870E+03   -0.41139E+00   -0.56805E+00  8944   0.139E+01    0.154E+02
DAV:  12    -0.933845507348E+03    0.83407E-01   -0.99713E-01  8936   0.479E+00    0.857E+01
DAV:  13    -0.933843911291E+03    0.15961E-02   -0.42516E-01 10192   0.275E+00    0.516E+01
DAV:  14    -0.933851180317E+03   -0.72690E-02   -0.92255E-02  9600   0.963E-01    0.487E+01
DAV:  15    -0.933858528391E+03   -0.73481E-02   -0.29157E-02  9560   0.804E-01    0.329E+01
DAV:  16    -0.933862391319E+03   -0.38629E-02   -0.24451E-02  9264   0.770E-01    0.143E+01
DAV:  17    -0.933863602454E+03   -0.12111E-02   -0.16592E-02 10272   0.555E-01    0.377E+00
DAV:  18    -0.933864265642E+03   -0.66319E-03   -0.67022E-03  9464   0.465E-01    0.433E+00
DAV:  19    -0.933864487736E+03   -0.22209E-03   -0.18439E-03  8504   0.133E-01    0.238E+00
DAV:  20    -0.933864425680E+03    0.62056E-04   -0.18574E-03  8648   0.170E-01    0.231E+00
DAV:  21    -0.933864544675E+03   -0.11900E-03   -0.46006E-04  8840   0.882E-02    0.177E+00
DAV:  22    -0.933864564238E+03   -0.19563E-04   -0.14147E-04  7472   0.337E-02    0.131E+00
DAV:  23    -0.933864600183E+03   -0.35944E-04   -0.29796E-05  4912   0.431E-02    0.109E+00
DAV:  24    -0.933864611651E+03   -0.11469E-04   -0.22346E-05  4312   0.216E-02
   1 F= -.93386461E+03 E0= -.93386461E+03  d E =-.418930E-45  mag=   112.0000

Al2O3, as DFT relaxed it:
R-3c; a 4.750, b 4.750, c 12.962, α 90.0, β 90.0, γ 120.0
Al 12c 0.667 0.333 0.481
O 18e 0.694 0.000 0.250
Al has 6 O at 1.85–1.96 Å.

The relaxation of Al2O3 on the coarser k-mesh, printed by the script:
step  energy/eV  volume/Å³  force/(eV/Å)  pressure/GPa  cycles
   1  -95.09897     85.139        0.0193        -2.192       9
   2  -95.10405     84.405        0.0027         0.053      11

VASP's OSZICAR for Al2O3, on the final 6×6×5 k-mesh:
       N       E                     dE             d eps       ncg     rms          rms(c)
DAV:   1    -0.951247590283E+02   -0.95125E+02   -0.14005E+00  5808   0.100E+01    0.204E+00
DAV:   2    -0.951063891540E+02    0.18370E-01   -0.93518E-02  7480   0.313E+00    0.209E+00
DAV:   3    -0.951045812356E+02    0.18079E-02   -0.14367E-02  7432   0.846E-01    0.112E+00
DAV:   4    -0.951053609926E+02   -0.77976E-03   -0.23137E-03  7168   0.654E-01    0.397E-01
DAV:   5    -0.951053893801E+02   -0.28387E-04   -0.86009E-04  7304   0.222E-01    0.288E-02
DAV:   6    -0.951053869634E+02    0.24166E-05   -0.63344E-05  7064   0.652E-02    0.154E-02
DAV:   7    -0.951054035488E+02   -0.16585E-04   -0.38110E-06  4368   0.321E-02    0.755E-03
DAV:   8    -0.951053987985E+02    0.47503E-05   -0.28282E-06  3520   0.109E-02    0.133E-03
DAV:   9    -0.951053988914E+02   -0.92918E-07   -0.26636E-07  3520   0.839E-03
   1 F= -.95105399E+02 E0= -.95105399E+02  d E =-.128603E-16

The lowest states of the two searches for KAl11O17, in the potential:
group  atoms  Å³/atom  meV/atom
R3m       29    10.55       0.0
P1        29    10.81      55.5
P1        29    10.78      57.3
P3m1      29    10.92      62.4
P1        58    10.77      64.0
P1        29    10.37      68.5
Cm        58     9.99      72.8
Pm        29    10.00      73.9
P1        58     9.94      86.1
P1        29    10.38      88.9
P1        58    10.11      91.1
Cm        58    10.07      91.2

The lowest of them:
R3m; a 5.576, b 5.576, c 34.087, α 90.0, β 90.0, γ 120.0
K 3a 0.333 0.667 0.188
Al 9b 0.997 0.498 0.288
Al 3a 0.000 0.000 0.242
Al 9b 0.499 0.999 0.095
Al 3a 0.000 0.000 0.041
Al 3a 0.000 0.000 0.142
Al 3a 0.333 0.667 0.008
Al 3a 0.667 0.333 0.025
O 9b 0.646 0.823 0.325
O 3a 0.667 0.333 0.322
O 3a 0.000 0.000 0.192
O 9b 0.335 0.168 0.263
O 9b 0.353 0.176 0.058
O 3a 0.667 0.333 0.118
O 9b 0.169 0.831 0.121
O 3a 0.333 0.667 0.265
O 3a 0.333 0.667 0.061
K has 4 O at 2.62–2.77 Å; Al has 4 or 6 O at 1.70–2.03 Å.

The lowest states of the two searches for KAl9O14, in the potential:
group  atoms  Å³/atom  meV/atom
P1        48     9.66       0.0
P1        48     9.64       7.5
P1        48     9.64       7.5
Pm        24    10.29      17.9
P1        48    10.97      23.6
P1        48     9.55      24.1
P1        24     9.87      26.7
Cm        24     9.63      27.3
Cm        24     9.63      27.3
Cm        24    10.59      29.5
Cm        24     9.62      32.2
Pm        24    10.30      32.3

The lowest of them:
P1; a 5.702, b 6.066, c 14.134, α 77.7, β 84.2, γ 76.5
K 0.811 0.622 0.140
K 0.317 0.623 0.140
Al 0.093 0.291 0.352
Al 0.392 0.920 0.530
Al 0.675 0.599 0.715
Al 0.721 0.750 0.382
Al 0.019 0.382 0.568
Al 0.925 0.086 0.205
Al 0.387 0.542 0.927
Al 0.221 0.130 0.997
Al 0.550 0.965 0.855
Al 0.558 0.340 0.452
Al 0.894 0.930 0.532
Al 0.179 0.609 0.710
Al 0.226 0.741 0.381
Al 0.547 0.153 0.670
Al 0.438 0.090 0.204
Al 0.888 0.544 0.926
Al 0.724 0.132 0.998
Al 0.048 0.987 0.837
O 0.140 0.021 0.434
O 0.788 0.234 0.558
O 0.137 0.237 0.232
O 0.780 0.052 0.761
O 0.637 0.642 0.833
O 0.472 0.839 0.294
O 0.469 0.228 0.910
O 0.980 0.028 0.088
O 0.304 0.858 0.940
O 0.140 0.445 0.009
O 0.470 0.455 0.689
O 0.474 0.656 0.472
O 0.634 0.858 0.623
O 0.799 0.441 0.369
O 0.641 0.022 0.443
O 0.329 0.233 0.557
O 0.640 0.246 0.216
O 0.322 0.050 0.761
O 0.132 0.655 0.829
O 0.973 0.833 0.297
O 0.972 0.229 0.906
O 0.471 0.028 0.088
O 0.806 0.861 0.940
O 0.643 0.445 0.009
O 0.968 0.467 0.681
O 0.969 0.655 0.483
O 0.145 0.844 0.612
O 0.307 0.438 0.369
K has 10 O at 2.66–3.19 Å; Al has 4 or 6 O at 1.69–2.07 Å.

The lowest states of the two searches for Gd4Al2O9, in the potential:
group  atoms  Å³/atom  meV/atom
P-1       30    13.94       0.0
P-1       30    13.94       0.0
P-1       30    13.70       3.0
P-1       30    13.70       3.0
P-1       30    13.91       5.7
P-1       30    13.91       5.7
P1        30    13.92       9.9
P1        30    13.92       9.9
P-1       30    13.78      14.7
P-1       30    13.81      16.4
P-1       30    13.81      16.4
C2/m      15    11.98      18.1

The lowest of them:
P-1; a 5.939, b 7.490, c 9.431, α 90.3, β 94.7, γ 90.1
Gd 2i 0.246 0.128 0.493
Gd 2i 0.896 0.119 0.148
Gd 2i 0.248 0.622 0.533
Gd 2i 0.872 0.625 0.145
Al 2i 0.379 0.902 0.209
Al 2i 0.375 0.343 0.213
O 2i 0.355 0.122 0.856
O 2i 0.600 0.159 0.608
O 2i 0.131 0.844 0.100
O 2i 0.709 0.878 0.763
O 2i 0.890 0.109 0.385
O 2i 0.337 0.633 0.814
O 2i 0.629 0.595 0.608
O 2i 0.855 0.588 0.898
O 2i 0.918 0.637 0.387
Gd has 6 or 7 O at 2.24–2.66 Å; Al has 4 O at 1.74–1.78 Å.

The lowest states of the two searches for Gd2Al4O9, in the potential:
group  atoms  Å³/atom  meV/atom
P-1       15    10.73       0.0
P-1       15    10.73       0.0
P-1       60    10.95       2.7
P-1       60    10.95       5.4
R-3c      30    10.65      11.1
P1        60    10.73      12.1
P1        60    10.73      13.7
P-1       30    10.92      14.5
P1        60    11.09      20.3
P1        15    10.11      21.8
P1        15    10.37      22.7
P1        30    11.09      25.3

The lowest of them:
P-1; a 5.114, b 5.137, c 6.676, α 75.0, β 74.5, γ 77.1
Gd 2i 0.857 0.591 0.251
Al 2i 0.274 0.978 0.431
Al 2i 0.386 0.794 0.950
O 2i 0.454 0.887 0.187
O 2i 0.566 0.217 0.356
O 2i 0.001 0.766 0.489
O 1a 0.000 0.000 0.000
O 2i 0.738 0.536 0.949
Gd has 7 O at 2.21–2.53 Å; Al has 5 or 6 O at 1.77–2.02 Å.

The lowest states of the two searches for GdAl5O9, in the potential:
group  atoms  Å³/atom  meV/atom
R3        15    10.86       0.0
R3        15    10.86       0.0
R3        15    10.85       1.3
R3        15    10.85       1.3
P-1       30    10.82       5.0
P-1       30    10.82       5.0
P1        30    10.84       5.1
P1        30    10.84       5.4
P1        30    10.85       6.6
C2/m      30    10.83       6.6
P-1       30    10.84       6.8
P1        30    10.83       6.9

The lowest of them:
R3; a 5.000, b 5.000, c 22.562, α 90.0, β 90.0, γ 120.0
Gd 3a 0.000 0.000 0.009
Al 9b 0.991 0.337 0.128
Al 3a 0.333 0.667 0.253
Al 3a 0.000 0.000 0.253
O 3a 0.000 0.000 0.175
O 9b 0.303 0.969 0.282
O 9b 0.675 0.989 0.086
O 3a 0.667 0.333 0.168
O 3a 0.333 0.667 0.174
Gd has 6 O at 2.27–2.36 Å; Al has 4 or 6 O at 1.72–2.01 Å.

The lowest states of the two searches for GdAl7O12, in the potential:
group  atoms  Å³/atom  meV/atom
C2/m      20    10.70       0.0
C2/m      20    10.70       0.0
C2/m      40    10.70       1.9
C2/m      40    10.70       1.9
C2/m      20    10.70       3.8
C2/m      20    10.70       3.8
Cm        40    10.71       4.1
Cm        40    10.71       6.0
Cm        20    10.71       7.9
Cm        20    10.71       7.9
R3        20     9.77      15.0
Pmc21     40    10.74      19.0

The lowest of them:
C2/m; a 5.071, b 8.767, c 9.758, α 90.0, β 99.5, γ 90.0
Gd 2b 0.500 0.000 0.000
Al 4h 0.500 0.157 0.500
Al 8j 0.436 0.332 0.790
Al 2c 0.000 0.000 0.500
O 8j 0.372 0.672 0.604
O 4i 0.092 0.000 0.851
O 8j 0.638 0.819 0.854
O 4i 0.350 0.000 0.589
Gd has 6 O at 2.31–2.32 Å; Al has 4 or 6 O at 1.73–2.00 Å.

The lowest states of the two searches for K3GdAl8O15, in the potential:
group  atoms  Å³/atom  meV/atom
P-1       54    11.46       0.0
P-1       54    11.46       0.0
P-1       54    11.46       1.0
P-1       54    11.46       1.0
P1        54    11.51       7.2
P1        54    11.51       7.2
Pm        54    11.50       7.3
P-1       54    11.47       9.2
P-1       54    11.46      16.0
P21       54    11.87      19.2
P21/m     54    11.51      19.6
P-1       54    11.49      20.6

The lowest of them:
P-1; a 7.706, b 8.651, c 10.439, α 75.4, β 85.5, γ 66.8
K 2i 0.187 0.534 0.478
K 2i 0.526 0.857 0.128
K 2i 0.154 0.794 0.199
Gd 2i 0.642 0.811 0.694
Al 2i 0.425 0.536 0.723
Al 2i 0.219 0.142 0.629
Al 2i 0.395 0.789 0.446
Al 2i 0.252 0.870 0.890
Al 2i 0.013 0.879 0.630
Al 2i 0.092 0.205 0.051
Al 2i 0.064 0.472 0.792
Al 2i 0.672 0.535 0.965
O 2i 0.193 0.022 0.986
O 2i 0.351 0.964 0.753
O 2i 0.292 0.730 0.601
O 2i 0.471 0.629 0.359
O 2i 0.756 0.020 0.657
O 2i 0.276 0.477 0.849
O 2i 0.057 0.855 0.821
O 2i 0.058 0.086 0.558
O 2i 0.961 0.675 0.678
O 2i 0.602 0.820 0.477
O 2i 0.382 0.443 0.217
O 2i 0.278 0.258 0.087
O 2i 0.889 0.677 0.306
O 2i 0.058 0.606 0.067
O 2i 0.397 0.663 0.982
K has 9 or 10 O at 2.64–3.16 Å; Gd has 6 O at 2.24–2.29 Å; Al has 4 or 6 O at 1.73–2.06 Å.

The lowest states of the two searches for K2GdAl5O10, in the potential:
group  atoms  Å³/atom  meV/atom
P21       36    14.20       0.0
P1        36    14.33       9.2
P1        18    13.09      18.7
Cmm2      36    11.91      26.0
P1        36    14.33      27.3
P-1       36    11.90      27.7
P1        36    12.71      31.4
Pm        18    12.58      31.6
Pm        18    11.76      34.3
P1        18    12.40      36.6
P1        18    13.25      39.0
P1        18    13.03      40.1

The lowest of them:
P21; a 5.411, b 8.893, c 10.744, α 90.0, β 98.5, γ 90.0
K 2a 0.238 0.680 0.296
K 2a 0.698 0.437 0.289
Gd 2a 0.705 0.028 0.198
Al 2a 0.790 0.832 0.494
Al 2a 0.686 0.737 0.025
Al 2a 0.282 0.004 0.432
Al 2a 0.178 0.888 0.994
Al 2a 0.171 0.240 0.230
O 2a 0.103 0.855 0.474
O 2a 0.449 0.830 0.095
O 2a 0.581 0.951 0.389
O 2a 0.411 0.217 0.140
O 2a 0.228 0.059 0.923
O 2a 0.892 0.255 0.127
O 2a 0.914 0.878 0.072
O 2a 0.314 0.149 0.543
O 2a 0.103 0.067 0.293
O 2a 0.235 0.375 0.347
K has 5 or 7 O at 2.60–3.12 Å; Gd has 6 O at 2.27–2.42 Å; Al has 4 O at 1.72–1.81 Å.

The lowest states of the two searches for KGd2Al7O14, in the potential:
group  atoms  Å³/atom  meV/atom
Cm        24    11.97       0.0
P1        24    12.13       0.9
P1        24    12.28       4.4
P1        24    12.12       5.3
P1        48    11.86       5.5
P1        48    11.86       5.9
P1        24    13.29       5.9
P1        48    11.98       6.4
P1        48    12.14      10.8
P1        48    12.15      10.9
P1        48    12.54      11.8
P1        48    12.22      13.2

The lowest of them:
Cm; a 9.496, b 5.563, c 11.334, α 90.0, β 106.3, γ 90.0
K 2a 0.225 0.500 0.695
Gd 2a 0.500 0.500 0.512
Gd 2a 0.994 0.500 0.988
Al 2a 0.881 0.500 0.697
Al 2a 0.590 0.500 0.817
Al 2a 0.732 0.500 0.106
Al 4b 0.031 0.251 0.261
Al 2a 0.834 0.500 0.437
Al 2a 0.278 0.500 0.249
O 2a 0.146 0.500 0.337
O 2a 0.422 0.500 0.173
O 2a 0.735 0.500 0.951
O 4b 0.152 0.739 0.143
O 4b 0.875 0.714 0.573
O 2a 0.640 0.500 0.365
O 4b 0.895 0.253 0.353
O 2a 0.922 0.500 0.161
O 2a 0.687 0.500 0.702
O 4b 0.981 0.264 0.816
K has 8 O at 2.75–3.27 Å; Gd has 6 O at 2.21–2.41 Å; Al has 4 to 6 O at 1.73–1.99 Å.
